# A molecule's splitting by DFT for F1-1: MnSn4HN3

Its self-consistent runs, the preliminary ones and those for corrections included. Energies and band edges depend on the cutoff and k-points, and different programs and functionals share no zero. A gap that is reported also takes in k-points off these meshes
| Program | Functional | Cutoff (eV) | Cell | Å³/atom | k-points | Energy (eV) | Band edges on its mesh (eV) | Pressure (GPa) | Largest force (eV/Å) |
| --- | --- | --- | --- | --- | --- | --- | --- | --- | --- |
| Our DFT code | r2scan (spin) | 500 | Mn2Sn8N6H2 | 17.128 | 14 | −58458.04204 |  | 0.121 | 0.3377 |
| Our DFT code | r2scan (spin) | 500 | Mn2Sn8N6H2 | 17.332 | 45 | −58458.07878 |  | 0.003 | 0.0055 |
| Our DFT code | r2scan (spin) | 500 | Mn2Sn8N6H2 | 17.332 | 93 | −58458.07969 |  | 0.010 | 0.0101 |
| Our DFT code | r2scan (spin) | 500 | H2Sn8N6Mn2 | 40.169 | 20 | −58456.62629 |  | 0.047 | 0.8800 |
| Our DFT code | r2scan (spin) | 500 | H2Sn8N6Mn2 | 40.169 | 20 | −58456.69150 |  | 0.429 | 0.3188 |
| Our DFT code | r2scan (spin) | 500 | H2Sn8N6Mn2 | 40.169 | 20 | −58456.70033 |  | 0.351 | 0.2824 |
| Our DFT code | r2scan | 500 | H2 | 975.000 | 1 | −31.89133 | −10.8017 0.0955 | 0.000 | 0.0074 |
| Our DFT code | r2scan (spin) | 500 | H4Sn8N6Mn2 | 36.152 | 14 | −58485.71160 |  | 1.169 | 1.2974 |
| Our DFT code | r2scan (spin) | 500 | H2Sn8N6Mn2 | 40.169 | 12 | −58456.79333 |  | 0.324 | 0.3417 |
| Our DFT code | r2scan (spin) | 500 | H4Sn8N6Mn2 | 36.152 | 14 | −58486.64667 |  | −0.014 | 1.7912 |
| Our DFT code | r2scan (spin) | 500 | H4Sn8N6Mn2 | 36.152 | 14 | −58486.76228 |  | 0.645 | 0.5384 |
| Our DFT code | r2scan (spin) | 500 | H2Sn8N6Mn2 | 40.169 | 12 | −58456.78661 |  | 0.403 | 0.3589 |
| Our DFT code | r2scan (spin) | 500 | H4Sn8N6Mn2 | 36.152 | 14 | −58486.47329 |  | 0.427 | 1.3493 |
| Our DFT code | r2scan (spin) | 500 | H4Sn8N6Mn2 | 36.152 | 14 | −58486.91272 |  | 0.162 | 0.6417 |
| Our DFT code | r2scan (spin) | 500 | H4Sn8N6Mn2 | 36.152 | 14 | −58486.97321 |  | 0.195 | 0.8258 |
| Our DFT code | r2scan (spin) | 500 | H4Sn8N6Mn2 | 36.152 | 14 | −58487.00571 |  | 0.203 | 0.8994 |
| Our DFT code | r2scan (spin) | 500 | H4Sn8N6Mn2 | 36.152 | 14 | −58487.02153 |  | 0.218 | 0.8256 |
| Our DFT code | r2scan (spin) | 500 | H4Sn8N6Mn2 | 36.152 | 14 | −58487.02291 |  | 0.234 | 0.7730 |
| Our DFT code | r2scan (spin) | 500 | H4Sn8N6Mn2 | 36.152 | 14 | −58487.09113 |  | 0.265 | 0.8376 |
| Our DFT code | r2scan (spin) | 500 | H4Sn8N6Mn2 | 36.152 | 14 | −58486.79783 |  | 0.658 | 0.5853 |
| Our DFT code | r2scan (spin) | 500 | H4Sn8N6Mn2 | 36.152 | 14 | −58486.80476 |  | 0.766 | 0.5874 |
| Our DFT code | r2scan (spin) | 500 | H4Sn8N6Mn2 | 36.152 | 14 | −58486.80702 |  | 0.840 | 0.5883 |
| Our DFT code | r2scan (spin) | 500 | H4Sn8N6Mn2 | 36.152 | 14 | −58486.82783 |  | 0.935 | 0.6457 |
| Our DFT code | r2scan (spin) | 500 | H4Sn8N6Mn2 | 36.152 | 14 | −58486.77699 |  | 0.712 | 0.6118 |
| Our DFT code | r2scan (spin) | 500 | H4Sn8N6Mn2 | 36.152 | 14 | −58486.86728 |  | 0.699 | 0.6642 |
| Our DFT code | r2scan (spin) | 500 | H4Sn8N6Mn2 | 36.152 | 14 | −58486.91877 |  | 0.661 | 0.6845 |
| Our DFT code | r2scan (spin) | 500 | H4Sn8N6Mn2 | 36.152 | 14 | −58486.92874 |  | 0.663 | 0.6905 |
| Our DFT code | r2scan (spin) | 500 | H4Sn8N6Mn2 | 36.152 | 14 | −58488.70701 |  | 0.314 | 0.3415 |
| Our DFT code | r2scan (spin) | 500 | H4Sn8N6Mn2 | 36.152 | 14 | −58488.70727 |  | 0.319 | 0.3415 |
| Our DFT code | r2scan (spin) | 500 | H4Sn8N6Mn2 | 36.152 | 14 | −58488.70332 |  | 0.326 | 0.3416 |
| Our DFT code | r2scan (spin) | 500 | H4Sn8N6Mn2 | 36.152 | 14 | −58488.69933 |  | 0.322 | 0.3430 |
| Our DFT code | r2scan (spin) | 500 | H4Sn8N6Mn2 | 36.152 | 14 | −58488.69599 |  | 0.321 | 0.3433 |
| Our DFT code | r2scan (spin) | 500 | H4Sn8N6Mn2 | 36.152 | 14 | −58488.70021 |  | 0.324 | 0.3428 |
| Our DFT code | r2scan (spin) | 500 | H4Sn8N6Mn2 | 36.152 | 14 | −58488.70248 |  | 0.325 | 0.3421 |
| Our DFT code | r2scan (spin) | 500 | H4Sn8N6Mn2 | 36.152 | 14 | −58488.69701 |  | 0.320 | 0.3429 |
| Our DFT code | r2scan (spin) | 500 | H4Sn8N6Mn2 | 36.152 | 14 | −58487.62113 |  | 0.320 | 0.5510 |
| Our DFT code | r2scan (spin) | 500 | H4Sn8N6Mn2 | 36.152 | 28 | −58486.94398 |  | 0.259 | 0.7499 |
| Our DFT code | r2scan (spin) | 500 | H2Sn8N6Mn2 | 40.169 | 20 | −58456.71797 |  | 0.340 | 0.2508 |
| Our DFT code | r2scan (spin) | 500 | H4Sn8N6Mn2 | 36.152 | 28 | −58487.54631 |  | 0.339 | 0.5791 |

Further known sources of error: the slab's atoms that were held still.
